# A search under pressure: KLuBr4

DFT here is VASP in r²SCAN+rVV10.

S117 at 5 GPa, as DFT relaxed it:
Cmce; a 8.603, b 17.896, c 8.185, α 90.0, β 90.0, γ 90.0
K 8e 0.250 0.693 0.250
Lu 8f 0.000 0.590 0.836
Br 8f 0.500 0.731 0.542
Br 16g 0.811 0.904 0.063
Br 8f 0.500 0.940 0.818
K has 8 Br at 3.06–3.29 Å; Lu has 7 Br at 2.68–2.88 Å.

VASP's OSZICAR for S117 at 5 GPa, and the stress from its OUTCAR, to which the script adds a correction for the finite basis (the Pulay stress):
       N       E                     dE             d eps       ncg     rms          rms(c)
DAV:   1    -0.438491371569E+03   -0.43849E+03   -0.48794E+00  3270   0.933E+00    0.176E+00
DAV:   2    -0.438481650835E+03    0.97207E-02   -0.64124E-01  4275   0.555E+00    0.101E+00
DAV:   3    -0.438478483407E+03    0.31674E-02   -0.11234E-01  4320   0.126E+00    0.585E-01
DAV:   4    -0.438478316731E+03    0.16668E-03   -0.34857E-02  4275   0.824E-01    0.213E-01
DAV:   5    -0.438479037718E+03   -0.72099E-03   -0.94477E-03  4005   0.376E-01    0.149E-01
DAV:   6    -0.438479596834E+03   -0.55912E-03   -0.17058E-03  4080   0.151E-01    0.590E-02
DAV:   7    -0.438479530177E+03    0.66658E-04   -0.20842E-04  4110   0.770E-02    0.277E-02
DAV:   8    -0.438479503232E+03    0.26945E-04   -0.56825E-05  3345   0.315E-02    0.991E-03
DAV:   9    -0.438479490402E+03    0.12830E-04   -0.47548E-05  3150   0.180E-02    0.562E-03
DAV:  10    -0.438479483347E+03    0.70543E-05   -0.35753E-06  1935   0.945E-03
   1 F= -.43847948E+03 E0= -.43847948E+03  d E =-.313960E-43
  in kB      49.63798    49.39434    49.59679     0.00000    -0.00000     0.00000
  external pressure =       49.54 kB  Pullay stress =        0.00 kB

S1498 at 5 GPa, as DFT relaxed it:
Cmc21; a 8.620, b 18.056, c 7.948, α 90.0, β 90.0, γ 90.0
K 8b 0.749 0.941 0.287
Lu 4a 0.500 0.841 0.787
Lu 4a 0.500 0.671 0.148
Br 4a 0.000 0.972 0.562
Br 8b 0.801 0.696 0.031
Br 4a 0.500 0.687 0.789
Br 4a 0.500 0.972 0.595
Br 4a 0.500 0.823 0.146
Br 8b 0.705 0.618 0.399
K has 9 Br at 3.07–3.33 Å; Lu has 7 Br at 2.67–2.87 Å.

VASP's OSZICAR for S1498 at 5 GPa, and the stress from its OUTCAR, to which the script adds a correction for the finite basis (the Pulay stress):
       N       E                     dE             d eps       ncg     rms          rms(c)
DAV:   1    -0.438102543369E+03   -0.43810E+03   -0.55235E+00  3795   0.174E+01    0.208E+00
DAV:   2    -0.438097214082E+03    0.53293E-02   -0.94636E-01  4590   0.638E+00    0.104E+00
DAV:   3    -0.438089830397E+03    0.73837E-02   -0.14215E-01  4260   0.187E+00    0.569E-01
DAV:   4    -0.438090832274E+03   -0.10019E-02   -0.35488E-02  4395   0.191E+00    0.211E-01
DAV:   5    -0.438092091413E+03   -0.12591E-02   -0.11796E-02  4140   0.146E+00    0.141E-01
DAV:   6    -0.438093024316E+03   -0.93290E-03   -0.71180E-03  4065   0.366E-01    0.770E-02
DAV:   7    -0.438093032352E+03   -0.80356E-05   -0.88655E-04  3540   0.399E-01    0.294E-02
DAV:   8    -0.438093061304E+03   -0.28952E-04   -0.25521E-04  3810   0.236E-01    0.135E-02
DAV:   9    -0.438093084641E+03   -0.23337E-04   -0.21225E-04  3225   0.505E-02    0.993E-03
DAV:  10    -0.438093102956E+03   -0.18314E-04   -0.33351E-05  2370   0.594E-02    0.532E-03
DAV:  11    -0.438093104027E+03   -0.10710E-05   -0.31084E-06  1800   0.436E-02
   1 F= -.43809310E+03 E0= -.43809310E+03  d E =-.155394E-21
  in kB      49.50105    49.42253    49.32060     0.00000     0.00000     0.00000
  external pressure =       49.41 kB  Pullay stress =        0.00 kB

S448 at 5 GPa, as DFT relaxed it:
P21/c; a 7.899, b 6.772, c 11.847, α 90.0, β 98.8, γ 90.0
K 4e 0.548 0.299 0.869
Lu 4e 0.940 0.834 0.841
Br 4e 0.073 0.722 0.562
Br 4e 0.626 0.813 0.911
Br 4e 0.776 0.964 0.210
Br 4e 0.786 0.446 0.160
K has 8 Br at 3.03–3.56 Å; Lu has 7 Br at 2.69–2.88 Å.

VASP's OSZICAR for S448 at 5 GPa, and the stress from its OUTCAR, to which the script adds a correction for the finite basis (the Pulay stress):
       N       E                     dE             d eps       ncg     rms          rms(c)
DAV:   1    -0.438139418502E+03   -0.43814E+03   -0.52200E+00  5190   0.100E+01    0.179E+00
DAV:   2    -0.438114706836E+03    0.24712E-01   -0.48076E-01  6975   0.536E+00    0.100E+00
DAV:   3    -0.438114025892E+03    0.68094E-03   -0.77378E-02  5415   0.853E-01    0.507E-01
DAV:   4    -0.438117311610E+03   -0.32857E-02   -0.15433E-02  6675   0.427E-01    0.166E-01
DAV:   5    -0.438117787009E+03   -0.47540E-03   -0.12017E-03  6120   0.112E-01    0.100E-01
DAV:   6    -0.438118293009E+03   -0.50600E-03   -0.21504E-04  6645   0.995E-02    0.306E-02
DAV:   7    -0.438118289767E+03    0.32417E-05   -0.37954E-05  4800   0.315E-02
   1 F= -.43811829E+03 E0= -.43811829E+03  d E =-.474728E-16
  in kB      50.06089    49.57124    49.24335     0.00000     0.00000    -0.15221
  external pressure =       49.63 kB  Pullay stress =        0.00 kB

S5 at 5 GPa, as DFT relaxed it:
P-1; a 6.418, b 6.935, c 8.762, α 97.0, β 103.4, γ 115.7
K 2i 0.230 0.397 0.130
Lu 2i 0.157 0.892 0.369
Br 2i 0.090 0.881 0.668
Br 2i 0.226 0.489 0.794
Br 2i 0.284 0.945 0.106
Br 2i 0.436 0.705 0.473
K has 7 Br at 3.08–3.53 Å; Lu has 6 Br at 2.62–2.76 Å.

VASP's OSZICAR for S5 at 5 GPa, and the stress from its OUTCAR, to which the script adds a correction for the finite basis (the Pulay stress):
       N       E                     dE             d eps       ncg     rms          rms(c)
DAV:   1    -0.219265026069E+03   -0.21927E+03   -0.26411E+00  5688   0.131E+01    0.148E+00
DAV:   2    -0.219249024023E+03    0.16002E-01   -0.29741E-01  7200   0.727E+00    0.686E-01
DAV:   3    -0.219250566277E+03   -0.15423E-02   -0.69921E-02  6720   0.137E+00    0.337E-01
DAV:   4    -0.219252116903E+03   -0.15506E-02   -0.72307E-03  6904   0.734E-01    0.158E-01
DAV:   5    -0.219252859727E+03   -0.74282E-03   -0.18749E-03  6816   0.462E-01    0.774E-02
DAV:   6    -0.219252829103E+03    0.30624E-04   -0.46586E-04  6344   0.217E-01    0.454E-02
DAV:   7    -0.219252954798E+03   -0.12570E-03   -0.15387E-04  5296   0.610E-02    0.104E-02
DAV:   8    -0.219252940165E+03    0.14634E-04   -0.13692E-05  4760   0.235E-02    0.573E-03
DAV:   9    -0.219252943128E+03   -0.29632E-05   -0.96976E-07  3128   0.217E-02
   1 F= -.21925294E+03 E0= -.21925294E+03  d E =-.102109E-14
  in kB      49.51031    49.30658    49.41257     0.01695     0.11746    -0.03361
  external pressure =       49.41 kB  Pullay stress =        0.00 kB

K2LuBr5 at 5 GPa, as DFT relaxed it:
Pnma; a 12.165, b 8.658, c 7.808, α 90.0, β 90.0, γ 90.0
K 8d 0.170 0.991 0.577
Lu 4c 0.492 0.250 0.582
Br 4c 0.308 0.250 0.383
Br 8d 0.429 0.953 0.679
Br 4c 0.496 0.250 0.940
Br 4c 0.212 0.250 0.847
K has 9 Br at 3.09–3.52 Å; Lu has 7 Br at 2.73–2.86 Å.

VASP's OSZICAR for K2LuBr5 at 5 GPa, and the stress from its OUTCAR, to which the script adds a correction for the finite basis (the Pulay stress):
       N       E                     dE             d eps       ncg     rms          rms(c)
DAV:   1    -0.539922196967E+03   -0.53992E+03   -0.63227E+00  3900   0.102E+01    0.195E+00
DAV:   2    -0.539928237835E+03   -0.60409E-02   -0.60779E-01  5325   0.528E+00    0.112E+00
DAV:   3    -0.539934315155E+03   -0.60773E-02   -0.86519E-02  4785   0.882E-01    0.633E-01
DAV:   4    -0.539939498574E+03   -0.51834E-02   -0.18030E-02  4995   0.426E-01    0.262E-01
DAV:   5    -0.539939491559E+03    0.70149E-05   -0.19132E-03  5220   0.164E-01    0.179E-01
DAV:   6    -0.539940268479E+03   -0.77692E-03   -0.43768E-04  4650   0.721E-02    0.308E-02
DAV:   7    -0.539940209641E+03    0.58838E-04   -0.50027E-05  3780   0.277E-02    0.133E-02
DAV:   8    -0.539940221896E+03   -0.12255E-04   -0.56370E-06  2280   0.142E-02    0.864E-03
DAV:   9    -0.539940213371E+03    0.85244E-05   -0.67871E-06  2430   0.133E-02
   1 F= -.53994021E+03 E0= -.53994021E+03  d E =-.184086E-36
  in kB      48.98838    49.65921    49.40562     0.00000     0.00000     0.00000
  external pressure =       49.35 kB  Pullay stress =        0.00 kB

LuBr3 at 5 GPa, as DFT relaxed it:
Cmcm; a 3.751, b 11.856, c 8.735, α 90.0, β 90.0, γ 90.0
Lu 4c 0.500 0.256 0.750
Br 4c 0.000 0.423 0.750
Br 8f 0.000 0.141 0.565
Lu has 8 Br at 2.73–3.01 Å.

VASP's OSZICAR for LuBr3 at 5 GPa, and the stress from its OUTCAR, to which the script adds a correction for the finite basis (the Pulay stress):
       N       E                     dE             d eps       ncg     rms          rms(c)
DAV:   1    -0.168807458119E+03   -0.16881E+03   -0.20589E+00  5080   0.143E+01    0.120E+00
DAV:   2    -0.168785331362E+03    0.22127E-01   -0.19642E-01  5472   0.618E+00    0.448E-01
DAV:   3    -0.168786087988E+03   -0.75663E-03   -0.42260E-02  5312   0.164E+00    0.190E-01
DAV:   4    -0.168787567754E+03   -0.14798E-02   -0.58091E-03  5424   0.631E-01    0.104E-01
DAV:   5    -0.168788337640E+03   -0.76989E-03   -0.92931E-04  5216   0.267E-01    0.261E-02
DAV:   6    -0.168788296541E+03    0.41098E-04   -0.15088E-04  5272   0.159E-01    0.127E-02
DAV:   7    -0.168788359741E+03   -0.63199E-04   -0.28320E-05  3972   0.292E-02    0.301E-03
DAV:   8    -0.168788366511E+03   -0.67702E-05   -0.11116E-06  2168   0.125E-02    0.120E-03
DAV:   9    -0.168788375973E+03   -0.94626E-05   -0.97447E-07  2136   0.555E-03    0.119E-03
DAV:  10    -0.168788375852E+03    0.12146E-06   -0.19702E-07  2112   0.568E-03
   1 F= -.16878838E+03 E0= -.16878838E+03  d E =-.385444E-27
  in kB      48.97669    49.00455    49.11017    -0.00000     0.00000     0.00000
  external pressure =       49.03 kB  Pullay stress =        0.00 kB
